# Phonons of Sb2S3 in DFT: Mg5Sb4S2O9

Calculated with VASP (r²SCAN+rVV10) and phonopy.

## The displacements

| Run | Atom | Displacement (Å) | Energy above the undisplaced cell (meV) | Restoring force over displacement (eV/Å²) | Electronic steps |
| --- | --- | --- | --- | --- | --- |
| 1 | S 1 | 0.0000 −0.0113 −0.0165 | −0.20 | 5.727 | 13 |
| 2 | S 1 | −0.0166 −0.0111 0.0000 | 1.14 | 5.352 | 10 |
| 3 | S 9 | 0.0000 −0.0113 −0.0165 | 0.26 | 6.180 | 12 |
| 4 | S 9 | −0.0166 −0.0111 0.0000 | 1.24 | 6.761 | 12 |
| 5 | S 17 | 0.0000 −0.0113 −0.0165 | 0.23 | 4.981 | 12 |
| 6 | S 17 | −0.0166 −0.0111 0.0000 | 1.67 | 7.126 | 11 |
| 7 | Sb 49 | 0.0000 −0.0113 −0.0165 | 2.52 | 6.151 | 12 |
| 8 | Sb 49 | −0.0166 −0.0111 0.0000 | 3.64 | 7.887 | 12 |
| 9 | Sb 57 | 0.0000 −0.0113 −0.0165 | 2.42 | 5.368 | 12 |
| 10 | Sb 57 | −0.0166 −0.0111 0.0000 | 1.74 | 7.970 | 10 |
| 11 | S 1 | 0.0000 0.0113 0.0165 | 2.44 | 5.468 | 12 |
| 12 | S 1 | 0.0166 0.0111 0.0000 | 0.95 | 5.158 | 12 |
| 13 | S 9 | 0.0000 0.0113 0.0165 | 2.18 | 5.984 | 12 |
| 14 | S 9 | 0.0166 0.0111 0.0000 | 1.43 | 6.523 | 13 |
| 15 | S 17 | 0.0000 0.0113 0.0165 | 1.74 | 4.857 | 12 |
| 16 | S 17 | 0.0166 0.0111 0.0000 | 1.20 | 7.388 | 10 |
| 17 | Sb 49 | 0.0000 0.0113 0.0165 | −0.08 | 6.113 | 12 |
| 18 | Sb 49 | 0.0166 0.0111 0.0000 | −0.48 | 7.864 | 11 |
| 19 | Sb 57 | 0.0000 0.0113 0.0165 | −0.21 | 5.620 | 12 |
| 20 | Sb 57 | 0.0166 0.0111 0.0000 | 1.47 | 8.043 | 12 |

## The run that the report quotes

```
DAV:   6    -0.121063459416E+04   -0.26113E-03   -0.24531E-03  1544   0.411E-01    0.149E-01
DAV:   7    -0.121063429597E+04    0.29819E-03   -0.47144E-04  1656   0.262E-01    0.383E-02
DAV:   8    -0.121063443807E+04   -0.14210E-03   -0.15651E-04  1592   0.146E-01    0.303E-02
DAV:   9    -0.121063441789E+04    0.20178E-04   -0.27167E-05  1080   0.502E-02    0.163E-02
DAV:  10    -0.121063443383E+04   -0.15942E-04   -0.25702E-06   672   0.419E-02    0.103E-02
DAV:  11    -0.121063442470E+04    0.91293E-05   -0.24545E-06   672   0.296E-02    0.234E-03
DAV:  12    -0.121063442466E+04    0.49360E-07   -0.21147E-06   672   0.182E-02
   1 F= -.12106344E+04 E0= -.12106344E+04  d E =-.222384E-16
```

```
  FREE ENERGIE OF THE ION-ELECTRON SYSTEM (eV)
  ---------------------------------------------------
  free  energy   TOTEN  =     -1210.63442466 eV

  energy  without entropy=    -1210.63442466  energy(sigma->0) =    -1210.63442466
 POSITION                                       TOTAL-FORCE (eV/Angst)
 -----------------------------------------------------------------------------------
    -10.05199    -12.49741     -0.68303         0.006781      0.004350     -0.080986
    -10.05199     -8.65205     -0.68303         0.010322     -0.001769     -0.084826
    -10.05199    -20.18812     -0.68303         0.006390     -0.003043     -0.081200
    -10.05199    -16.34277     -0.68303         0.007241     -0.003188     -0.079612
     -7.16024    -14.42009     -6.28306        -0.004344      0.001805     -0.080717
     -7.16024    -10.57473     -6.28306        -0.009025     -0.002519     -0.077514
     -7.16024    -14.42009      4.91701        -0.005713     -0.001907     -0.081394
     -7.16024    -10.57473      4.91701        -0.005042      0.000025     -0.081511
     -9.12339    -14.42009     -3.46292         0.002606      0.011637     -0.065406
     -9.12339    -10.57473     -3.46292         0.017465      0.006650     -0.050356
     -9.12339    -14.42009      7.73715        -0.004809     -0.003136     -0.059277
     -9.12339    -18.26545     -3.46292        -0.006106     -0.003500     -0.056352
     -8.08884    -12.49741     -9.06295         0.006645      0.000259     -0.057042
     -8.08884    -16.34277      2.13712         0.006691     -0.000289     -0.057342
     -8.08884    -12.49741      2.13712         0.005894      0.000465     -0.058833
     -8.08884     -8.65205      2.13712         0.006238     -0.000122     -0.058671
     -0.56656    -12.49741     -4.22532         0.015917     -0.001269     -0.045707
     -0.56656     -8.65205     -4.22532         0.014921     -0.003019     -0.044818
     -0.56656     -4.80670     -4.22532         0.111047      0.009864     -0.089063
     -0.56656     -8.65205      6.97475         0.019293     -0.001085     -0.044668
     -5.17085     -6.72937      1.37472        -0.015539      0.000788     -0.044665
     -5.17085    -10.57473     -9.82535        -0.014836     -0.000014     -0.044963
     -5.17085    -14.42009      1.37472        -0.015242     -0.001308     -0.043975
     -5.17085    -10.57473      1.37472        -0.015484     -0.000048     -0.045792
     -1.42283     -6.72937      0.68303        -0.004657     -0.000860      0.081508
     -1.42283     -2.88402      0.68303        -0.007186     -0.006266      0.074676
     -1.42283    -14.42009      0.68303        -0.004764      0.001264      0.079885
     -1.42283    -10.57473      0.68303        -0.006986      0.003149      0.079644
     -4.31458    -12.49741     -4.91701         0.005353      0.001303      0.080426
     -4.31458     -8.65205     -4.91701         0.003894     -0.003158      0.081769
     -4.31458    -12.49741      6.28306         0.004036      0.000881      0.081679
     -4.31458     -8.65205      6.28306         0.005394      0.001069      0.080974
     -2.35143     -4.80670      3.46292         0.006520     -0.002726      0.058728
     -2.35143     -8.65205     -7.73715         0.005913     -0.007455      0.054966
     -2.35143    -12.49741      3.46292         0.006316      0.002847      0.056930
     -2.35143     -8.65205      3.46292         0.008191      0.003925      0.054522
     -3.38598    -14.42009     -2.13712        -0.006542      0.000266      0.058739
     -3.38598    -10.57473     -2.13712        -0.007735     -0.000111      0.057626
     -3.38598     -6.72937     -2.13712        -0.006428     -0.000471      0.058690
     -3.38598    -10.57473      9.06295        -0.005875      0.000262      0.059338
    -10.90826    -14.42009     -6.97475        -0.010942      0.005048      0.049271
    -10.90826    -18.26545      4.22532        -0.001453      0.000978      0.051447
    -10.90826    -14.42009      4.22532        -0.010502     -0.004042      0.049660
    -10.90826    -10.57473      4.22532        -0.015395     -0.002760      0.046464
     -6.30397    -12.49741     -1.37472         0.014184     -0.000437      0.046648
     -6.30397     -8.65205     -1.37472         0.014098     -0.000189      0.046187
     -6.30397    -12.49741      9.82535         0.014825      0.000112      0.046305
     -6.30397    -16.34277     -1.37472         0.014989      0.000765      0.046756
    -11.14488    -14.42009     -1.94225         0.120535      0.006632      0.063869
    -11.14488    -10.57473     -1.94225         0.099753     -0.011582      0.086516
    -11.14488    -14.42009      9.25782         0.122742      0.002689      0.079145
    -11.14488    -18.26545     -1.94225         0.125618      0.003015      0.077425
     -6.06734    -12.49741     -7.54228        -0.121415     -0.004983      0.073174
     -6.06734    -16.34277      3.65779        -0.123840      0.009604      0.073448
     -6.06734    -12.49741      3.65779        -0.123647      0.000706      0.078605
     -6.06734     -8.65205      3.65779        -0.123736     -0.003348      0.077260
     -9.76243    -12.48628     -5.21182        -0.143382     -0.061231      0.116456
     -9.77905    -16.34277      5.98825        -0.004185      0.026598      0.065726
     -9.77905    -12.49741      5.98825         0.007753      0.004566      0.079700
     -9.77905    -16.34277     -5.21182         0.000691      0.019570      0.072901
     -7.43318     -6.72937      0.38822        -0.007537      0.000119      0.078702
     -7.43318    -18.26545      0.38822        -0.007287      0.001073      0.078494
     -7.43318    -14.42009      0.38822        -0.007298     -0.000692      0.078779
     -7.43318    -10.57473      0.38822        -0.006620     -0.000534      0.080867
     -0.32994     -4.80670      1.94225        -0.126049      0.000657     -0.079636
     -0.32994     -8.65205     -9.25782        -0.119928      0.008939     -0.065306
     -0.32994    -12.49741      1.94225        -0.125259     -0.007391     -0.072219
     -0.32994     -8.65205      1.94225        -0.128270      0.001922     -0.082345
     -5.40747    -14.42009     -3.65779         0.124435     -0.002188     -0.076867
     -5.40747    -10.57473     -3.65779         0.130878      0.002066     -0.075906
     -5.40747     -6.72937     -3.65779         0.126547      0.001659     -0.078941
     -5.40747    -10.57473      7.54228         0.124738     -0.001628     -0.079168
     -1.69577     -6.72937      5.21182        -0.008493      0.000072     -0.082166
     -1.69577    -10.57473     -5.98825        -0.007337      0.005390     -0.079561
     -1.69577     -6.72937     -5.98825         0.015921      0.014534     -0.071557
     -1.69577    -10.57473      5.21182        -0.004890     -0.019472     -0.064707
     -4.04164    -12.49741     -0.38822         0.008142      0.000240     -0.079547
     -4.04164     -8.65205     -0.38822         0.008994      0.000207     -0.079939
     -4.04164     -4.80670     -0.38822         0.008667      0.000395     -0.080711
     -4.04164    -16.34277     -0.38822         0.007199     -0.000626     -0.080639
 -----------------------------------------------------------------------------------
    total drift:                               -0.007753      0.000229      0.000586
```

## Frequencies at the wave vectors that the supercell holds, in THz

(0.500, 0.000, 0.000): 0.77 0.77 0.79 0.79 1.63 1.63 1.83 1.83 2.28 2.28 2.35 2.35 2.46 2.46 2.48 2.48 3.08 3.08 3.10 3.10 3.80 3.80 3.86 3.86 4.19 4.19 4.22 4.22 4.65 4.65 5.11 5.11 6.03 6.03 6.15 6.15 6.53 6.53 6.56 6.56 6.82 6.82 6.88 6.88 7.32 7.32 7.48 7.48 7.66 7.66 7.81 7.81 8.90 8.90 9.03 9.03 9.30 9.30 9.36 9.36

(0.250, 0.500, 0.500): 1.21 1.21 1.23 1.23 1.55 1.55 1.66 1.66 1.67 1.67 2.04 2.04 2.18 2.18 2.57 2.57 2.81 2.81 2.97 2.97 3.32 3.32 3.38 3.38 3.86 3.86 3.96 3.96 4.79 4.79 5.11 5.11 5.78 5.78 5.89 5.89 6.47 6.47 6.89 6.89 6.92 6.92 7.12 7.12 7.56 7.56 7.58 7.58 7.94 7.94 8.00 8.00 8.96 8.96 9.11 9.11 9.36 9.36 9.64 9.64
